# Searches of neighbouring compositions: NaCr3Cl8O

DFT here is VASP in r²SCAN+rVV10. “The potential” is a learned interatomic potential.

NaCr4Cl11O, as DFT relaxed it:
Cm; a 13.208, b 10.134, c 6.001, α 90.0, β 116.6, γ 90.0
Na 2a 0.992 0.500 0.245
Cr 4b 0.285 0.329 0.181
Cr 4b 0.780 0.648 0.686
Cl 2a 0.655 0.500 0.398
Cl 4b 0.896 0.670 0.473
Cl 4b 0.168 0.172 0.896
Cl 2a 0.398 0.500 0.434
Cl 4b 0.900 0.806 0.979
Cl 2a 0.173 0.500 0.919
Cl 4b 0.174 0.673 0.396
O 2a 0.856 0.500 0.858
Na has 5 Cl/O at 2.21–2.83 Å; Cr has 6 Cl/O at 1.84–2.47 Å.

The relaxation of NaCr4Cl11O on the coarser k-mesh, printed by the script:
step   energy/eV  volume/Å³  force/(eV/Å)  pressure/GPa  cycles
   1  -166.64323    357.911        0.1522         0.619      21
   2  -166.63747    365.109        0.1392         0.113      13
   3  -166.65074    359.638        0.0213         0.101      11
   4  -166.65072    359.116        0.0157         0.106      12

VASP's OSZICAR for NaCr4Cl11O, on the final 5×3×3 k-mesh:
       N       E                     dE             d eps       ncg     rms          rms(c)
DAV:   1     0.290469116400E+04    0.29047E+04   -0.67343E+04  6936   0.183E+03
DAV:   2     0.418167332950E+03   -0.24865E+04   -0.23734E+04  9912   0.101E+03
DAV:   3    -0.131808228210E+03   -0.54998E+03   -0.52036E+03 11696   0.549E+02
DAV:   4    -0.217046278927E+03   -0.85238E+02   -0.81708E+02 11824   0.264E+02
DAV:   5    -0.227195738339E+03   -0.10149E+02   -0.94572E+01 12032   0.730E+01
DAV:   6    -0.229040670658E+03   -0.18449E+01   -0.17227E+01 11992   0.285E+01    0.358E+01
DAV:   7    -0.166363884626E+03    0.62677E+02   -0.65298E+01 11112   0.102E+02    0.182E+01
DAV:   8    -0.165971659221E+03    0.39223E+00   -0.23053E+01 11784   0.523E+01    0.150E+01
DAV:   9    -0.166435550548E+03   -0.46389E+00   -0.24385E+00 11720   0.229E+01    0.118E+01
DAV:  10    -0.166460129396E+03   -0.24579E-01   -0.20680E+00 11408   0.141E+01    0.336E+00
DAV:  11    -0.166647603577E+03   -0.18747E+00   -0.31631E-01 11384   0.688E+00    0.205E+00
DAV:  12    -0.166655545914E+03   -0.79423E-02   -0.84194E-02 12096   0.590E+00    0.848E-01
DAV:  13    -0.166656843080E+03   -0.12972E-02   -0.14278E-02 12008   0.966E-01    0.454E-01
DAV:  14    -0.166654966579E+03    0.18765E-02   -0.80515E-03 11160   0.511E-01    0.193E-01
DAV:  15    -0.166655062908E+03   -0.96329E-04   -0.15716E-03 11800   0.347E-01    0.115E-01
DAV:  16    -0.166655018152E+03    0.44756E-04   -0.20344E-04 11048   0.148E-01    0.765E-02
DAV:  17    -0.166655051632E+03   -0.33480E-04   -0.12201E-04 10512   0.801E-02    0.396E-02
DAV:  18    -0.166655058831E+03   -0.71985E-05   -0.16407E-05  6632   0.998E-02    0.236E-02
DAV:  19    -0.166655066390E+03   -0.75594E-05   -0.12608E-05  5928   0.385E-02    0.110E-02
DAV:  20    -0.166655068979E+03   -0.25887E-05   -0.43229E-06  4920   0.429E-02
   1 F= -.16665507E+03 E0= -.16665507E+03  d E =-.121583E-19  mag=    12.0000

Na2Cr4Cl12O, as DFT relaxed it:
P1; a 8.932, b 8.948, c 12.822, α 93.4, β 101.2, γ 119.8
Na 0.154 0.500 0.949
Na 0.683 0.344 0.451
Na 0.865 0.925 0.171
Na 0.169 0.046 0.673
Cr 0.050 0.828 0.439
Cr 0.178 0.229 0.441
Cr 0.780 0.958 0.446
Cr 0.772 0.001 0.933
Cr 0.648 0.607 0.938
Cr 0.046 0.874 0.941
Cr 0.338 0.671 0.443
Cr 0.494 0.164 0.945
Cl 0.959 0.030 0.819
Cl 0.532 0.736 0.820
Cl 0.830 0.607 0.825
Cl 0.765 0.726 0.327
Cl 0.189 0.025 0.321
Cl 0.894 0.161 0.329
Cl 0.298 0.142 0.048
Cl 0.724 0.433 0.047
Cl 0.587 0.002 0.045
Cl 0.620 0.752 0.549
Cl 0.194 0.464 0.548
Cl 0.333 0.895 0.546
Cl 0.936 0.668 0.566
Cl 0.437 0.295 0.561
Cl 0.801 0.167 0.568
Cl 0.998 0.240 0.059
Cl 0.493 0.611 0.060
Cl 0.130 0.741 0.066
Cl 0.252 0.894 0.838
Cl 0.674 0.166 0.832
Cl 0.405 0.326 0.837
Cl 0.490 0.873 0.337
Cl 0.058 0.604 0.336
Cl 0.325 0.442 0.335
O 0.846 0.846 0.997
O 0.031 0.023 0.501
Na has 3 or 7 Cl/O at 2.25–3.08 Å; Cr has 6 Cl/O at 1.95–2.43 Å.

The relaxation of Na2Cr4Cl12O on the coarser k-mesh, printed by the script:
step   energy/eV  volume/Å³  force/(eV/Å)  pressure/GPa  cycles
   1  -358.88512    865.031        0.1171         0.519      24
   2  -358.85907    882.433        0.1232         0.219      15
   3  -358.90493    857.131        0.0203         0.153      14

VASP's OSZICAR for Na2Cr4Cl12O, on the final 3×3×2 k-mesh:
       N       E                     dE             d eps       ncg     rms          rms(c)
DAV:   1     0.663234342914E+04    0.66323E+04   -0.14210E+05  9264   0.183E+03
DAV:   2     0.119806160093E+04   -0.54343E+04   -0.51605E+04 13224   0.103E+03
DAV:   3    -0.165174277008E+03   -0.13632E+04   -0.12812E+04 16324   0.635E+02
DAV:   4    -0.444781974628E+03   -0.27961E+03   -0.26753E+03 16304   0.359E+02
DAV:   5    -0.480017984635E+03   -0.35236E+02   -0.33339E+02 16120   0.140E+02
DAV:   6    -0.486579442090E+03   -0.65615E+01   -0.61348E+01 16064   0.338E+01    0.511E+01
DAV:   7    -0.357374665566E+03    0.12920E+03   -0.15239E+02 15088   0.985E+01    0.259E+01
DAV:   8    -0.357286817231E+03    0.87848E-01   -0.50901E+01 15496   0.457E+01    0.214E+01
DAV:   9    -0.358452161753E+03   -0.11653E+01   -0.62518E+00 14896   0.187E+01    0.171E+01
DAV:  10    -0.358517388437E+03   -0.65227E-01   -0.51246E+00 15344   0.129E+01    0.452E+00
DAV:  11    -0.358893537233E+03   -0.37615E+00   -0.90895E-01 15192   0.718E+00    0.289E+00
DAV:  12    -0.358909491132E+03   -0.15954E-01   -0.12775E-01 15984   0.525E+00    0.155E+00
DAV:  13    -0.358911795526E+03   -0.23044E-02   -0.42363E-02 16072   0.151E+00    0.679E-01
DAV:  14    -0.358908191747E+03    0.36038E-02   -0.21292E-02 15176   0.575E-01    0.337E-01
DAV:  15    -0.358909134393E+03   -0.94265E-03   -0.62514E-03 15304   0.489E-01    0.175E-01
DAV:  16    -0.358909392313E+03   -0.25792E-03   -0.54140E-04 15352   0.183E-01    0.119E-01
DAV:  17    -0.358910024323E+03   -0.63201E-03   -0.93940E-04 13616   0.165E-01    0.689E-02
DAV:  18    -0.358910171447E+03   -0.14712E-03   -0.12493E-04 11472   0.864E-02    0.403E-02
DAV:  19    -0.358910248612E+03   -0.77165E-04   -0.39150E-05  8352   0.374E-02    0.215E-02
DAV:  20    -0.358910324244E+03   -0.75632E-04   -0.57253E-05  9328   0.473E-02    0.965E-03
DAV:  21    -0.358910340568E+03   -0.16324E-04   -0.12317E-05  6736   0.382E-02    0.727E-03
DAV:  22    -0.358910352751E+03   -0.12183E-04   -0.12576E-05  6440   0.318E-02    0.340E-03
DAV:  23    -0.358910357062E+03   -0.43114E-05   -0.74972E-06  6000   0.367E-02
   1 F= -.35891036E+03 E0= -.35891036E+03  d E =-.549304E-30  mag=    24.0000

Na2Cr3Cl9O, as DFT relaxed it:
P1; a 5.793, b 6.652, c 9.303, α 73.3, β 83.8, γ 66.4
Na 0.148 0.095 0.096
Na 0.803 0.783 0.916
Cr 0.963 0.554 0.322
Cr 0.538 0.418 0.498
Cr 0.023 0.293 0.675
Cl 0.685 0.902 0.186
Cl 0.743 0.353 0.275
Cl 0.288 0.207 0.464
Cl 0.207 0.748 0.365
Cl 0.817 0.067 0.637
Cl 0.293 0.957 0.842
Cl 0.271 0.484 0.705
Cl 0.781 0.395 0.874
Cl 0.194 0.491 0.105
O 0.786 0.531 0.517
Na has 5 or 6 Cl at 2.71–2.97 Å; Cr has 6 Cl/O at 1.91–2.48 Å.

The relaxation of Na2Cr3Cl9O on the coarser k-mesh, printed by the script:
step   energy/eV  volume/Å³  force/(eV/Å)  pressure/GPa  cycles
   1  -139.72869     316.18        0.1631         0.463      22
   2  -139.71843    322.536        0.1595         0.068      14
   3  -139.73625    314.601        0.0141         0.139      13

VASP's OSZICAR for Na2Cr3Cl9O, on the final 5×4×3 k-mesh:
       N       E                     dE             d eps       ncg     rms          rms(c)
DAV:   1     0.242840773422E+04    0.24284E+04   -0.57986E+04 11568   0.180E+03
DAV:   2     0.324151949077E+03   -0.21043E+04   -0.20034E+04 16276   0.932E+02
DAV:   3    -0.125794210655E+03   -0.44995E+03   -0.42595E+03 19076   0.457E+02
DAV:   4    -0.183648451402E+03   -0.57854E+02   -0.55914E+02 19872   0.188E+02
DAV:   5    -0.189032658954E+03   -0.53842E+01   -0.51805E+01 20184   0.618E+01
DAV:   6    -0.189747876182E+03   -0.71522E+00   -0.68823E+00 19688   0.196E+01    0.313E+01
DAV:   7    -0.139840094454E+03    0.49908E+02   -0.44207E+01 18632   0.899E+01    0.160E+01
DAV:   8    -0.139331532320E+03    0.50856E+00   -0.17336E+01 19648   0.463E+01    0.134E+01
DAV:   9    -0.139610328674E+03   -0.27880E+00   -0.14729E+00 19624   0.198E+01    0.105E+01
DAV:  10    -0.139592703349E+03    0.17625E-01   -0.19063E+00 19800   0.148E+01    0.318E+00
DAV:  11    -0.139735477439E+03   -0.14277E+00   -0.31002E-01 19008   0.756E+00    0.203E+00
DAV:  12    -0.139735328835E+03    0.14860E-03   -0.93768E-02 20768   0.649E+00    0.916E-01
DAV:  13    -0.139738464631E+03   -0.31358E-02   -0.13195E-02 19816   0.971E-01    0.402E-01
DAV:  14    -0.139736617623E+03    0.18470E-02   -0.59654E-03 20352   0.893E-01    0.170E-01
DAV:  15    -0.139736755238E+03   -0.13762E-03   -0.21677E-03 20192   0.416E-01    0.143E-01
DAV:  16    -0.139736699536E+03    0.55702E-04   -0.26542E-04 18352   0.136E-01    0.804E-02
DAV:  17    -0.139736702361E+03   -0.28246E-05   -0.66895E-05 16216   0.109E-01    0.434E-02
DAV:  18    -0.139736712490E+03   -0.10130E-04   -0.24127E-05 10648   0.697E-02    0.200E-02
DAV:  19    -0.139736719864E+03   -0.73735E-05   -0.43884E-05 13472   0.521E-02    0.131E-02
DAV:  20    -0.139736718579E+03    0.12847E-05   -0.24522E-06  7440   0.318E-02
   1 F= -.13973672E+03 E0= -.13973672E+03  d E =-.800839E-16  mag=     9.0000

NaCr5Cl12O2, as DFT relaxed it:
P1; a 7.593, b 8.354, c 15.899, α 94.4, β 90.0, γ 117.0
Na 0.239 0.477 0.841
Na 0.418 0.830 0.438
Cr 0.763 0.026 0.751
Cr 0.265 0.026 0.751
Cr 0.764 0.525 0.750
Cr 0.564 0.125 0.904
Cr 0.965 0.927 0.598
Cr 0.267 0.030 0.251
Cr 0.769 0.031 0.250
Cr 0.265 0.523 0.249
Cr 0.065 0.124 0.405
Cr 0.466 0.928 0.100
Cl 0.111 0.217 0.552
Cl 0.417 0.831 0.950
Cl 0.723 0.442 0.889
Cl 0.870 0.129 0.893
Cl 0.262 0.130 0.893
Cl 0.805 0.608 0.613
Cl 0.660 0.922 0.608
Cl 0.266 0.922 0.608
Cl 0.428 0.326 0.713
Cl 0.900 0.326 0.713
Cl 0.095 0.726 0.791
Cl 0.633 0.726 0.791
Cl 0.611 0.218 0.050
Cl 0.918 0.831 0.451
Cl 0.225 0.444 0.390
Cl 0.373 0.134 0.395
Cl 0.767 0.135 0.395
Cl 0.308 0.610 0.113
Cl 0.162 0.924 0.110
Cl 0.768 0.924 0.110
Cl 0.934 0.328 0.212
Cl 0.400 0.328 0.212
Cl 0.595 0.731 0.293
Cl 0.142 0.731 0.293
O 0.520 0.037 0.787
O 0.008 0.013 0.715
O 0.023 0.040 0.289
O 0.512 0.017 0.215
Na has 7 Cl at 2.85–3.15 Å; Cr has 6 Cl/O at 1.89–2.42 Å.

The relaxation of NaCr5Cl12O2 on the coarser k-mesh, printed by the script:
step   energy/eV  volume/Å³  force/(eV/Å)  pressure/GPa  cycles
   1  -399.58648    887.941        0.1412         0.764      24
   2  -399.58073    905.799        0.1473          0.12      15
   3  -399.61179    894.998        0.0172         0.127      14

VASP's OSZICAR for NaCr5Cl12O2, on the final 4×3×2 k-mesh:
       N       E                     dE             d eps       ncg     rms          rms(c)
DAV:   1     0.741392849550E+04    0.74139E+04   -0.15512E+05 14248   0.184E+03
DAV:   2     0.129914239748E+04   -0.61148E+04   -0.58106E+04 21184   0.108E+03
DAV:   3    -0.189893556634E+03   -0.14890E+04   -0.13942E+04 24832   0.685E+02
DAV:   4    -0.499121882949E+03   -0.30923E+03   -0.29481E+03 25008   0.378E+02
DAV:   5    -0.542501234807E+03   -0.43379E+02   -0.41045E+02 24472   0.157E+02
DAV:   6    -0.551748449497E+03   -0.92472E+01   -0.85748E+01 24752   0.387E+01    0.577E+01
DAV:   7    -0.396865642115E+03    0.15488E+03   -0.19215E+02 23208   0.108E+02    0.296E+01
DAV:   8    -0.396687078146E+03    0.17856E+00   -0.78411E+01 23792   0.538E+01    0.242E+01
DAV:   9    -0.398751304251E+03   -0.20642E+01   -0.12005E+01 22152   0.224E+01    0.197E+01
DAV:  10    -0.399128692645E+03   -0.37739E+00   -0.63242E+00 23416   0.152E+01    0.498E+00
DAV:  11    -0.399595068603E+03   -0.46638E+00   -0.12691E+00 22632   0.837E+00    0.307E+00
DAV:  12    -0.399667119933E+03   -0.72051E-01   -0.23047E-01 24016   0.668E+00    0.147E+00
DAV:  13    -0.399673291831E+03   -0.61719E-02   -0.67541E-02 24584   0.189E+00    0.700E-01
DAV:  14    -0.399669528799E+03    0.37630E-02   -0.25249E-02 22104   0.101E+00    0.284E-01
DAV:  15    -0.399670023062E+03   -0.49426E-03   -0.10385E-02 23872   0.540E-01    0.202E-01
DAV:  16    -0.399669705115E+03    0.31795E-03   -0.15974E-03 22328   0.386E-01    0.148E-01
DAV:  17    -0.399669219512E+03    0.48560E-03   -0.88251E-04 21304   0.367E-01    0.887E-02
DAV:  18    -0.399668970389E+03    0.24912E-03   -0.16608E-03 22896   0.302E-01    0.587E-02
DAV:  19    -0.399668873369E+03    0.97019E-04   -0.59591E-04 20560   0.151E-01    0.593E-02
DAV:  20    -0.399668776349E+03    0.97020E-04   -0.93730E-05 15488   0.113E-01    0.346E-02
DAV:  21    -0.399668626218E+03    0.15013E-03   -0.14703E-04 16128   0.194E-01    0.289E-02
DAV:  22    -0.399668657893E+03   -0.31675E-04   -0.54344E-04 20112   0.104E-01    0.295E-02
DAV:  23    -0.399668668572E+03   -0.10679E-04   -0.78673E-05 15320   0.655E-02
   1 F= -.39966867E+03 E0= -.39966867E+03  d E =-.562379E-17  mag=    30.0000

The lowest states of the two searches for Na2Cr5Cl13O2, in the potential:
group  atoms  Å³/atom  meV/atom
P1        44    20.58       0.0
P1        44    21.18       0.0
P1        44    20.55       0.3
P1        44    20.70       0.6
P1        44    20.67       0.6
P1        44    20.65       1.0
P1        44    20.62       1.0
P1        22    22.50      18.7
P1        44    22.09      18.8
P1        44    22.87      19.4
P1        44    21.64      20.2
P1        44    23.05      20.9

The lowest of them:
P1; a 9.017, b 9.044, c 11.335, α 79.5, β 86.6, γ 86.0
Na 0.045 0.280 0.450
Na 0.533 0.834 0.980
Na 0.532 0.064 0.601
Na 0.970 0.743 0.111
Cr 0.520 0.309 0.148
Cr 0.164 0.860 0.393
Cr 0.330 0.608 0.272
Cr 0.892 0.200 0.104
Cr 0.487 0.945 0.309
Cr 0.020 0.832 0.648
Cr 0.662 0.375 0.887
Cr 0.841 0.141 0.764
Cr 0.371 0.655 0.618
Cr 0.982 0.488 0.817
Cl 0.903 0.027 0.964
Cl 0.417 0.085 0.122
Cl 0.072 0.339 0.994
Cl 0.067 0.008 0.200
Cl 0.281 0.369 0.236
Cl 0.291 0.064 0.423
Cl 0.085 0.074 0.691
Cl 0.586 0.152 0.836
Cl 0.617 0.160 0.324
Cl 0.429 0.434 0.969
Cl 0.902 0.351 0.242
Cl 0.273 0.722 0.080
Cl 0.689 0.853 0.206
Cl 0.387 0.494 0.470
Cl 0.912 0.613 0.629
Cl 0.561 0.804 0.495
Cl 0.579 0.503 0.696
Cl 0.782 0.902 0.732
Cl 0.082 0.714 0.842
Cl 0.574 0.536 0.204
Cl 0.075 0.640 0.343
Cl 0.218 0.441 0.724
Cl 0.933 0.948 0.465
Cl 0.403 0.817 0.753
Cl 0.777 0.248 0.573
Cl 0.770 0.586 0.925
O 0.345 0.801 0.312
O 0.703 0.278 0.052
O 0.854 0.330 0.811
O 0.197 0.773 0.557
Na has 6 or 7 Cl at 2.70–3.20 Å; Cr has 5 or 6 Cl/O at 1.88–2.53 Å.

The lowest states of the two searches for NaCr4Cl11O, in the potential:
group  atoms  Å³/atom  meV/atom
Cm        17    21.05       0.0
Cm        17    21.04       0.1
Cm        17    21.03       0.2
Cm        17    21.03       0.2
P1        17    21.21       3.1
P-1       34    21.05       3.3
P1        34    21.08       4.0
P1        34    21.03       4.5
P-1       34    21.11       4.5
P1        17    20.98       4.7
P1        34    20.96       4.7
P1        34    21.06       6.0

The lowest of them:
Cm; a 13.244, b 10.119, c 5.987, α 90.0, β 116.8, γ 90.0
Na 2a 0.992 0.500 0.736
Cr 4b 0.285 0.671 0.389
Cr 4b 0.780 0.351 0.875
Cl 2a 0.655 0.500 0.913
Cl 4b 0.896 0.329 0.317
Cl 4b 0.168 0.827 0.441
Cl 2a 0.398 0.500 0.362
Cl 4b 0.899 0.194 0.818
Cl 2a 0.174 0.500 0.429
Cl 4b 0.174 0.327 0.954
O 2a 0.856 0.500 0.853
Na has 5 Cl/O at 2.22–2.83 Å; Cr has 6 Cl/O at 1.84–2.46 Å.

The lowest states of the two searches for NaCr5Cl12O2, in the potential:
group  atoms  Å³/atom  meV/atom
P1        40    22.20       0.0
P1        40    22.20       0.2
Cm        20    22.17       1.7
P1        40    19.95      19.5
P1        20    20.20      28.5
P1        40    20.68      31.2
P1        40    21.07      31.9
P1        20    20.25      32.7
P1        40    20.25      32.9
P1        40    22.72      33.1
P1        40    22.57      35.5
P1        40    22.53      35.9

The lowest of them:
P1; a 7.559, b 8.336, c 15.863, α 94.3, β 90.0, γ 116.9
Na 0.240 0.479 0.842
Na 0.417 0.826 0.441
Cr 0.763 0.026 0.751
Cr 0.265 0.026 0.751
Cr 0.763 0.525 0.750
Cr 0.564 0.125 0.904
Cr 0.965 0.928 0.599
Cr 0.267 0.030 0.250
Cr 0.769 0.030 0.250
Cr 0.265 0.523 0.249
Cr 0.065 0.123 0.404
Cr 0.467 0.929 0.100
Cl 0.111 0.217 0.551
Cl 0.418 0.832 0.951
Cl 0.722 0.442 0.889
Cl 0.871 0.129 0.892
Cl 0.261 0.129 0.893
Cl 0.806 0.609 0.614
Cl 0.659 0.924 0.608
Cl 0.267 0.923 0.609
Cl 0.428 0.326 0.713
Cl 0.900 0.326 0.713
Cl 0.095 0.726 0.791
Cl 0.633 0.726 0.791
Cl 0.611 0.218 0.049
Cl 0.918 0.832 0.452
Cl 0.225 0.442 0.389
Cl 0.373 0.132 0.395
Cl 0.765 0.133 0.394
Cl 0.309 0.611 0.113
Cl 0.162 0.925 0.110
Cl 0.769 0.925 0.110
Cl 0.934 0.327 0.212
Cl 0.400 0.327 0.212
Cl 0.595 0.730 0.293
Cl 0.142 0.730 0.293
O 0.521 0.039 0.787
O 0.008 0.013 0.715
O 0.023 0.041 0.288
O 0.511 0.017 0.215
Na has 7 Cl at 2.86–3.16 Å; Cr has 6 Cl/O at 1.89–2.41 Å.

The lowest states of the two searches for Na2Cr4Cl12O, in the potential:
group  atoms  Å³/atom  meV/atom
P1        38    22.76       0.0
P1        38    22.78       0.0
P1        38    22.82       0.1
P1        38    22.66       1.9
P1        19    22.71       2.0
P1        38    22.68       2.0
P1        19    22.62       2.1
P1        38    22.72       2.2
P1        19    22.81       2.6
P1        19    22.75       2.9
P1        38    22.74       3.4
P1        38    22.41       5.4

The lowest of them:
P1; a 8.936, b 8.954, c 12.927, α 93.3, β 101.2, γ 119.9
Na 0.160 0.501 0.959
Na 0.685 0.347 0.459
Na 0.868 0.923 0.170
Na 0.161 0.046 0.673
Cr 0.052 0.830 0.438
Cr 0.176 0.229 0.441
Cr 0.779 0.956 0.445
Cr 0.770 0.000 0.933
Cr 0.651 0.607 0.938
Cr 0.046 0.876 0.941
Cr 0.337 0.671 0.442
Cr 0.494 0.164 0.943
Cl 0.959 0.033 0.822
Cl 0.533 0.735 0.822
Cl 0.833 0.610 0.826
Cl 0.766 0.727 0.329
Cl 0.190 0.027 0.322
Cl 0.893 0.158 0.330
Cl 0.299 0.145 0.045
Cl 0.726 0.431 0.044
Cl 0.582 0.999 0.042
Cl 0.617 0.750 0.547
Cl 0.191 0.465 0.546
Cl 0.334 0.895 0.543
Cl 0.938 0.671 0.565
Cl 0.433 0.295 0.561
Cl 0.801 0.163 0.567
Cl 0.994 0.235 0.060
Cl 0.499 0.611 0.061
Cl 0.131 0.745 0.065
Cl 0.250 0.897 0.837
Cl 0.673 0.163 0.833
Cl 0.410 0.327 0.837
Cl 0.490 0.871 0.337
Cl 0.059 0.606 0.336
Cl 0.323 0.442 0.336
O 0.846 0.846 0.996
O 0.030 0.023 0.499
Na has 3 to 7 Cl/O at 2.26–3.13 Å; Cr has 6 Cl/O at 1.95–2.42 Å.

The lowest states of the two searches for NaCr6Cl15O2, in the potential:
group  atoms  Å³/atom  meV/atom
P1        24    20.40       0.0
P1        24    20.54       4.7
P1        48    20.81       6.6
P1        48    21.33       7.9
P1        48    20.87       8.6
P1        48    20.98       8.7
P1        48    20.96       8.7
P1        48    20.96       8.8
P1        24    20.70      11.8
P1        24    20.53      12.3
P1        24    20.97      13.2
P1        48    20.93      13.2

The lowest of them:
P1; a 5.891, b 6.108, c 13.692, α 91.5, β 95.8, γ 91.9
Na 0.437 0.831 0.976
Cr 0.640 0.036 0.700
Cr 0.051 0.142 0.606
Cr 0.995 0.333 0.109
Cr 0.914 0.380 0.845
Cr 0.525 0.304 0.243
Cr 0.574 0.206 0.488
Cl 0.761 0.686 0.757
Cl 0.859 0.521 0.242
Cl 0.898 0.441 0.521
Cl 0.187 0.088 0.213
Cl 0.266 0.864 0.676
Cl 0.836 0.579 0.997
Cl 0.427 0.342 0.633
Cl 0.332 0.549 0.134
Cl 0.664 0.113 0.110
Cl 0.417 0.483 0.379
Cl 0.689 0.046 0.346
Cl 0.255 0.548 0.849
Cl 0.219 0.016 0.461
Cl 0.084 0.135 0.969
Cl 0.578 0.156 0.858
O 0.921 0.205 0.729
O 0.746 0.011 0.572
Na has 6 Cl at 2.55–2.90 Å; Cr has 6 Cl/O at 1.91–2.48 Å.

The lowest states of the two searches for Na2Cr3Cl9O, in the potential:
group  atoms  Å³/atom  meV/atom
P1        15    21.08       0.0
P1        15    21.09       0.0
P1        15    21.79       0.9
P1        15    21.79       0.9
P1        30    21.91       2.6
P1        15    21.63       3.4
P1        30    21.62       3.4
P-1       60    21.54       4.0
P-1       30    21.56       4.1
P1        15    20.26       4.3
P1        30    21.84       4.9
P1        15    21.69       5.5

The lowest of them:
P1; a 5.784, b 6.672, c 9.328, α 73.2, β 84.0, γ 66.6
Na 0.150 0.095 0.095
Na 0.804 0.780 0.915
Cr 0.963 0.554 0.323
Cr 0.537 0.418 0.499
Cr 0.023 0.293 0.675
Cl 0.686 0.900 0.186
Cl 0.741 0.353 0.277
Cl 0.287 0.210 0.465
Cl 0.207 0.746 0.365
Cl 0.816 0.070 0.637
Cl 0.292 0.959 0.841
Cl 0.272 0.484 0.704
Cl 0.783 0.394 0.873
Cl 0.192 0.490 0.107
O 0.787 0.528 0.516
Na has 5 or 6 Cl at 2.71–3.01 Å; Cr has 6 Cl/O at 1.91–2.47 Å.
